# Phonons of SiSe2 in DFT: Si3Sn2Se9O

Calculated with VASP (r²SCAN+rVV10) and phonopy.

## The displacements

| Run | Atom | Displacement (Å) | Energy above the undisplaced cell (meV) | Restoring force over displacement (eV/Å²) | Electronic steps |
| --- | --- | --- | --- | --- | --- |
| 1 | Si 1 | −0.0088 −0.0145 −0.0106 | 2.92 | 15.805 | 10 |
| 2 | Si 1 | −0.0088 0.0145 −0.0106 | 3.66 | 18.188 | 10 |
| 3 | Si 1 | 0.0047 0.0000 −0.0194 | 2.50 | 13.981 | 10 |
| 4 | Se 17 | −0.0088 −0.0145 −0.0106 | 1.51 | 10.598 | 10 |
| 5 | Se 17 | −0.0088 0.0145 −0.0106 | 1.76 | 9.725 | 10 |
| 6 | Se 17 | 0.0047 0.0000 −0.0194 | 0.86 | 3.619 | 10 |
| 7 | Se 33 | −0.0088 −0.0145 −0.0106 | 1.99 | 7.928 | 10 |
| 8 | Se 33 | −0.0088 0.0145 −0.0106 | 1.13 | 12.183 | 10 |
| 9 | Se 33 | 0.0047 0.0000 −0.0194 | 2.57 | 12.333 | 10 |
| 10 | Si 1 | 0.0088 0.0145 0.0106 | 3.43 | 15.935 | 10 |
| 11 | Si 1 | 0.0088 −0.0145 0.0106 | 3.60 | 18.089 | 10 |
| 12 | Si 1 | −0.0047 0.0000 0.0194 | 3.24 | 14.727 | 10 |
| 13 | Se 17 | 0.0088 0.0145 0.0106 | 2.68 | 10.344 | 10 |
| 14 | Se 17 | 0.0088 −0.0145 0.0106 | 2.12 | 9.672 | 10 |
| 15 | Se 17 | −0.0047 0.0000 0.0194 | 0.58 | 3.604 | 10 |
| 16 | Se 33 | 0.0088 0.0145 0.0106 | 1.18 | 7.920 | 10 |
| 17 | Se 33 | 0.0088 −0.0145 0.0106 | 3.68 | 11.910 | 10 |
| 18 | Se 33 | −0.0047 0.0000 0.0194 | 2.22 | 11.644 | 10 |

## The run that the report quotes

```
DAV:   4    -0.616051169171E+03    0.14451E-01   -0.14740E-01   368   0.741E-01    0.397E-01
DAV:   5    -0.616049562669E+03    0.16065E-02   -0.12078E-02   416   0.248E-01    0.841E-02
DAV:   6    -0.616049697378E+03   -0.13471E-03   -0.98543E-04   400   0.618E-02    0.624E-02
DAV:   7    -0.616049667687E+03    0.29691E-04   -0.47804E-05   424   0.152E-02    0.387E-02
DAV:   8    -0.616049665341E+03    0.23464E-05   -0.17866E-05   408   0.777E-03    0.187E-02
DAV:   9    -0.616049663496E+03    0.18452E-05   -0.68063E-06   384   0.480E-03    0.570E-03
DAV:  10    -0.616049664453E+03   -0.95713E-06   -0.10396E-06   224   0.218E-03
   1 F= -.61604966E+03 E0= -.61604966E+03  d E =-.160575E-13
```

```
  FREE ENERGIE OF THE ION-ELECTRON SYSTEM (eV)
  ---------------------------------------------------
  free  energy   TOTEN  =      -616.04966445 eV

  energy  without entropy=     -616.04966445  energy(sigma->0) =     -616.04966445
 POSITION                                       TOTAL-FORCE (eV/Angst)
 -----------------------------------------------------------------------------------
     -4.39598     -5.24655     -5.29970         0.038674     -0.005304     -0.310092
     -2.94357     -5.24655    -11.30144         0.003788     -0.005301     -0.006473
     -2.94357      3.01662    -11.30144         0.005511     -0.009014     -0.017101
     -4.39128      3.01662     -5.31914         0.008380     -0.010554     -0.015692
     -4.91280      7.14821     -9.73896        -0.006755     -0.005020      0.014907
     -3.46510      7.14821    -15.72125        -0.006740     -0.015225      0.010096
     -3.46510     -1.11497    -15.72125        -0.003827     -0.007363      0.010811
     -4.91280     -1.11497     -9.73896        -0.008170     -0.012237      0.014560
     -2.74125      5.24655    -18.71240        -0.004358      0.010722      0.014988
     -4.18895      5.24655    -12.73011        -0.005360      0.008489      0.018802
     -4.18895     -3.01662    -12.73011        -0.007638      0.011799      0.015546
     -2.74125     -3.01662    -18.71240         0.011911     -0.003906      0.024720
     -2.21972     -7.14821    -14.29258        -0.013891     -0.029723      0.004489
     -3.66742     -7.14821     -8.31029         0.000333      0.020255      0.007655
     -3.66742      1.11497     -8.31029         0.005668      0.010795     -0.013310
     -2.21972      1.11497    -14.29258         0.005103      0.007661     -0.013449
     -3.50470     -3.23268     -5.95375        -0.072358     -0.064689      0.031014
     -2.05700     -3.23268    -11.93604        -0.038323     -0.015194     -0.004241
     -2.05700      5.03050    -11.93604        -0.040079     -0.013885     -0.003258
     -3.50470      5.03050     -5.95375        -0.041582     -0.013851     -0.002127
     -5.79938      0.89891     -9.10436         0.041853     -0.014263      0.002381
     -4.35167      0.89891    -15.08665         0.040017     -0.014168      0.003069
      0.66229      0.89891     -9.05317         0.044407     -0.006169      0.004089
     -0.78541      0.89891     -3.07088         0.039403     -0.016837     -0.000322
     -3.62782      3.23268    -18.07780         0.039014      0.014436      0.003308
     -5.07553      3.23268    -12.09551         0.039893      0.014026      0.002610
     -5.07553     -5.03050    -12.09551         0.040836      0.013267      0.001950
     -3.62782     -5.03050    -18.07780         0.045337      0.012670      0.024661
     -1.33315     -0.89891    -14.92719        -0.040254      0.015192     -0.003261
     -2.78085     -0.89891     -8.94489        -0.041016      0.014008     -0.001793
     -7.79482     -0.89891    -14.97837        -0.039031      0.014890     -0.003159
     -6.34712     -0.89891    -20.96066        -0.037880      0.021966     -0.001048
     -6.91919      1.12551    -18.06127        -0.042002      0.058296     -0.012944
     -8.36689      1.12551    -12.07897        -0.075084      0.103900      0.027815
     -3.35292      1.12551     -6.04549        -0.045289      0.058417     -0.003800
     -1.90522      1.12551    -12.02779        -0.045116      0.058422     -0.004134
     -5.95116      5.25710     -9.01261         0.044469      0.057075      0.005246
     -4.50346      5.25710    -14.99490         0.046233      0.061208      0.002177
     -4.50346     -3.00608    -14.99490         0.044860      0.056492      0.005114
     -5.95116     -3.00608     -9.01261         0.043982      0.059420      0.001780
     -0.21334     -1.12551     -5.97028         0.044838     -0.059036      0.003441
      1.23436     -1.12551    -11.95257         0.044155     -0.057786      0.005043
     -3.77961     -1.12551    -17.98605         0.041170     -0.054693      0.005253
     -5.22731     -1.12551    -12.00376         0.045018     -0.059134      0.003443
     -1.18137     -5.25710    -15.01893        -0.015101     -0.035487      0.163272
     -2.62907     -5.25710     -9.03664        -0.045170     -0.058056     -0.008627
     -2.62907      3.00608     -9.03664        -0.044809     -0.058786     -0.003329
     -1.18137      3.00608    -15.01893        -0.045023     -0.057726     -0.004076
 -----------------------------------------------------------------------------------
    total drift:                               -0.000057     -0.000025      0.000011
```

## Frequencies at the wave vectors that the supercell holds, in THz

(0.000, 0.500, 0.500): 0.98 0.98 1.35 1.35 1.60 1.60 2.18 2.18 2.42 2.42 2.86 2.86 3.66 3.66 3.75 3.75 4.38 4.38 5.33 5.33 6.30 6.30 7.14 7.14 10.47 10.47 11.19 11.19 12.38 12.38 13.11 13.11 13.83 13.83 14.78 14.78

(0.500, 0.000, 0.500): 1.28 1.28 1.62 1.62 1.67 1.67 2.29 2.29 2.79 2.79 3.14 3.14 3.17 3.17 4.17 4.17 4.25 4.25 4.76 4.76 6.30 6.30 7.11 7.11 10.55 10.55 11.26 11.26 12.42 12.42 13.06 13.06 14.39 14.39 14.58 14.58

(0.500, 0.500, 0.000): 1.38 1.38 1.58 1.58 2.12 2.12 2.22 2.22 2.31 2.31 3.00 3.00 3.39 3.39 4.03 4.03 4.31 4.31 4.76 4.76 6.34 6.34 7.13 7.13 10.55 10.55 11.24 11.24 12.36 12.36 13.50 13.50 13.96 13.96 14.95 14.95

Further known sources of error: the mesh of k-points or wave vectors.
